# Powder patterns and thermal motion: Be2VBr8, polymorph S65

DFT here is VASP in r²SCAN+rVV10.

The nominal charges in Be2VBr8 are Be +2, V +4 and Br -1.

Conventional cell of polymorph S65 at 300 K, from DFT's static cell and the learned potential's expansion by zero-point and thermal motion together
| Space group | a (Å) | b | c | α (°) | β | γ |
| --- | --- | --- | --- | --- | --- | --- |
| P2_12_12 | 5.713 | 5.595 | 21.242 | 90.0 | 90.0 | 90.0 |

Its highest X-ray peaks from 2θ = 3.1° to 70°, simulated for a wavelength of 1.5406 Å and lines 0.12° wide, each given by the reflection that adds the most at its top, and how far the learned potential's own cell would shift that
| h k l | d (Å) | 2θ (°) | Peak's height (highest = 100) | Shift in 2θ (°) |
| --- | --- | --- | --- | --- |
| 1 1 4 | 3.194 | 27.91 | 100 | 0.16 |
| 2 0 0 | 2.857 | 31.29 | 13 | 0.19 |
| 0 2 0 | 2.797 | 31.97 | 14 | 0.18 |
| 0 0 8 | 2.655 | 33.73 | 11 | 0.20 |
| 2 2 0 | 1.999 | 45.34 | 12 | 0.27 |
| 0 2 8 | 1.926 | 47.15 | 11 | 0.28 |

Mean square displacements in S65 at 300 K, in the learned potential (Å²)
| Be | V | Br |
| --- | --- | --- |
| 0.0269 | 0.0276 | 0.0369 |

Limits and warnings
Texture, absorption, anomalous scattering and diffuse scattering are left out.
The neutron pattern is the nuclei's alone, with no magnetic lines.
In S65 46% of the rms force at 600 K isn't harmonic, so its values at that temperature and above are rough.
No separate long-range electric term is added to the phonons, so the splitting of longitudinal from transverse optical modes is missing at Γ and rough near it.
